# The defects' optical transitions: AgB3PbF12, polymorph S1

The nominal charges in AgB3PbF12 are Ag +1, B +3, Pb +2 and F -1.

Light moves an electron faster than the atoms can follow. So a defect absorbs at its level's distance from a band plus the energy by which its new charge then relaxes, and emits at that distance less the relaxation of its old one. Each of those relaxation energies needs one charge calculated with the atoms where the other charge had left them.

The supercell of 102 atoms, the settings of VASP's r²SCAN+rVV10, the formation energy and the crystal's chemical potentials are those of the native point defects. There the perfect cell's energy was −1082.2851 eV, and HSE06's band edges gave E_v = −1.379 eV and a gap of 6.06 eV.

In such a cell the atoms screen the old charge q′, and only the electrons screen the new one, q. A unit charge's images cost 0.8559 eV with the electronic permittivity (as DFT gave it for the dielectric response, with principal values of 2.18, 2.18 and 2.23) and 0.2610 eV with the static one, so the relaxed atoms hold a charge p = −q′(1 − 0.2610/0.8559). After Gake, Kumagai, Freysoldt and Oba, the correction is then the old charge's own, less 0.8559(q′ + p)², plus 0.8559(q + p)², less (q + p)C + (q − q′)C′. C is the constant by which the sudden change of potential at the far atoms differs from a point charge's, and C′ is the old charge's such constant, from its table. That point charge is put on the atom with the largest share of the orbital, if that is over a quarter, and otherwise on the defect. A transition's error bar has those two constants' scatter and the two states' change with k. Levels in the gap were taken with common defects first. The list needn't be complete, and some of its defects may be rare.

## The F interstitial (0/−1)

Among the native defects, the two relaxed states gave these values.

| State | E_defect − E_perfect (eV) | Far atoms' constant (V) | E_corr (eV) | E_f against the pure elements, at E_F = 0 (eV) |
|---|---|---|---|---|
| F interstitial at 0 | −3.454 | 0.000 | 0.000 | −0.60 |
| F interstitial at −1 | −3.462 | −0.120 | 0.141 | 0.92 |

At charge 0, with the atoms of charge −1, VASP ended with these iterations and levels, in eV.

```
       N       E                     dE             d eps       ncg     rms          rms(c)
DAV:   1    -0.108538176675E+04   -0.10854E+04   -0.24026E-02   920   0.129E-01    0.165E+00
DAV:   2    -0.108537881686E+04    0.29499E-02   -0.34869E-03   848   0.997E-02    0.101E+00
DAV:   3    -0.108537882859E+04   -0.11732E-04   -0.17999E-03   824   0.592E-02
   1 F= -.10853788E+04 E0= -.10853726E+04  d E =-.123767E-01  mag=     1.0000

  free  energy   TOTEN  =     -1085.37882859 eV
  energy  without entropy=    -1085.36645188  energy(sigma->0) =    -1085.37264024

 spin component 1
 k-point     1 :       0.2300    0.2700   -0.2500
  band No.  band energies     occupation
    353      -1.0056      1.00000
    354      -0.9797      1.00000
    355      -0.9665      1.00000
    356      -0.9618      1.00000
    357      -0.9296      1.00000
    358      -0.8989      1.00000
    359       3.8363      0.00000
    360       4.0651      0.00000
    361       4.5432      0.00000
    362       4.9975      0.00000
    363       5.7484      0.00000
    364       5.8262      0.00000
 spin component 2
 k-point     1 :       0.2300    0.2700   -0.2500
  band No.  band energies     occupation
    352      -0.8655      1.00000
    353      -0.8359      1.00000
    354      -0.8137      1.00000
    355      -0.8020      0.99999
    356      -0.7587      0.90350
    357      -0.7491      0.73299
    358      -0.7353      0.36352
    359       3.8699      0.00000
    360       4.0945      0.00000
    361       4.5764      0.00000
    362       5.0299      0.00000
    363       5.7599      0.00000
```

This single point took 27 min of wall time on 16 CPU cores. Its potentials at the atoms were these, and are compared with those of the old charge's relaxed cell. Its atoms are B 1 to 18, F 19 to 91, Ag 92 to 97 and Pb 98 to 103.

```
       1 -34.2374       2 -34.1622       3 -34.4779       4 -34.4086       5 -34.4346
       6 -34.3932       7 -34.3712       8 -34.3108       9 -34.4925      10 -34.5549
      11 -34.2878      12 -34.2089      13 -34.4862      14 -34.3324      15 -34.3534
      16 -34.6605      17 -34.1578      18 -34.3843      19 -83.4826      20 -83.3437
      21 -83.4381      22 -82.8180      23 -82.7706      24 -82.9998      25 -83.4538
      26 -83.0432      27 -83.1762      28 -83.5075      29 -82.9753      30 -82.8597
      31 -82.8931      32 -83.1674      33 -82.7947      34 -82.9083      35 -82.8334
      36 -82.8681      37 -82.9076      38 -82.9796      39 -83.0607      40 -83.0654
      41 -83.0468      42 -82.9454      43 -83.4537      44 -83.3725      45 -83.5861
      46 -83.1081      47 -83.1061      48 -83.2386      49 -83.3536      50 -83.0711
      51 -83.4319      52 -83.3209      53 -82.9100      54 -82.9534      55 -82.8673
      56 -83.3304      57 -82.8931      58 -82.9784      59 -82.8438      60 -83.0432
      61 -82.7124      62 -82.5933      63 -83.1958      64 -82.8146      65 -82.9484
      66 -83.1098      67 -83.2695      68 -83.3339      69 -83.8153      70 -82.9674
      71 -82.9172      72 -83.2055      73 -83.1799      74 -82.9375      75 -83.4951
      76 -83.3378      77 -82.3652      78 -83.1362      79 -83.0645      80 -82.9935
      81 -83.0496      82 -83.1593      83 -82.9495      84 -83.0872      85 -82.7799
      86 -83.0109      87 -83.3003      88 -82.9125      89 -82.5373      90 -83.2543
      91 -81.7206      92 -81.1929      93 -81.3688      94 -81.5914      95 -81.3615
      96 -81.1531      97 -81.2253      98-101.6100      99-101.6211     100-101.5919
     101-101.9143     102-101.5359     103-101.7246
```

Here p = 0.695, and C = 0.286 V with a scatter of 0.281 V, so the correction is 0.141 − 0.8559 × (−0.305)² + 0.8559 × (0.695)² − (0.695)(0.286) − (+1)(−0.120) = +0.396 eV. Charge 0 then relaxes by (−1085.3726 + (0.396)) − (−1085.7387 + (0.000)) = 0.76 eV. At these atoms the hole is spread widely enough to count as a band's, so the defect's own relaxation energy may be larger than this.

At charge −1, with the atoms of charge 0, VASP ended with these iterations and levels, in eV.

```
       N       E                     dE             d eps       ncg     rms          rms(c)
...
DAV:   3    -0.108463282346E+04    0.19779E-01   -0.45244E-01   768   0.150E+00    0.953E-01
DAV:   4    -0.108463483240E+04   -0.20089E-02   -0.48729E-02  1000   0.535E-01    0.517E-01
DAV:   5    -0.108463322995E+04    0.16025E-02   -0.15275E-02   784   0.350E-01    0.209E-01
DAV:   6    -0.108463233319E+04    0.89676E-03   -0.39358E-03   848   0.174E-01    0.861E-02
DAV:   7    -0.108463177529E+04    0.55790E-03   -0.12088E-03   632   0.110E-01    0.423E-02
DAV:   8    -0.108463162959E+04    0.14570E-03   -0.29645E-04   472   0.825E-02
   1 F= -.10846316E+04 E0= -.10846316E+04  d E =-.247922E-19

  free  energy   TOTEN  =     -1084.63162959 eV
  energy  without entropy=    -1084.63162959  energy(sigma->0) =    -1084.63162959

 k-point     1 :       0.2300    0.2700   -0.2500
  band No.  band energies     occupation
    353       1.0333      2.00000
    354       1.1020      2.00000
    355       1.2721      2.00000
    356       1.4229      2.00000
    357       1.9267      2.00000
    358       2.3934      2.00000
    359       3.9695      0.00000
    360       4.6822      0.00000
    361       5.3140      0.00000
    362       5.5481      0.00000
    363       5.6623      0.00000
    364       5.6839      0.00000
```

This single point took 4 min of wall time on 16 CPU cores. Its potentials at the atoms were these, and are compared with those of the old charge's relaxed cell. Its atoms are B 1 to 18, F 19 to 91, Ag 92 to 97 and Pb 98 to 103.

```
       1 -34.1645       2 -34.6415       3 -34.6770       4 -34.8318       5 -34.4073
       6 -34.4118       7 -34.6974       8 -34.6037       9 -34.0205      10 -34.2781
      11 -34.6810      12 -34.3772      13 -34.6471      14 -33.9853      15 -34.6731
      16 -34.3883      17 -34.3858      18 -34.7711      19 -82.9291      20 -82.7668
      21 -83.6786      22 -83.1377      23 -83.1390      24 -83.4674      25 -83.5130
      26 -83.2762      27 -82.3664      28 -83.4379      29 -83.2866      30 -83.0334
      31 -83.2491      32 -83.4557      33 -82.9542      34 -83.3398      35 -83.2543
      36 -82.9782      37 -83.0365      38 -83.0932      39 -83.5071      40 -83.2488
      41 -83.1151      42 -83.3587      43 -83.6565      44 -82.9968      45 -82.7036
      46 -83.3837      47 -83.2147      48 -83.2269      49 -83.4987      50 -83.1058
      51 -83.5412      52 -82.0665      53 -82.9407      54 -83.3877      55 -83.3273
      56 -82.8627      57 -83.2050      58 -83.2456      59 -83.0413      60 -83.3508
      61 -83.2160      62 -83.1284      63 -82.8366      64 -82.9400      65 -83.3042
      66 -83.0831      67 -82.9496      68 -83.5805      69 -82.9480      70 -83.2013
      71 -83.2664      72 -83.1914      73 -82.2564      74 -83.3628      75 -83.4473
      76 -83.4619      77 -83.2294      78 -83.1648      79 -82.8073      80 -83.2195
      81 -83.3470      82 -82.7517      83 -82.5275      84 -83.2985      85 -83.0028
      86 -83.4018      87 -83.2640      88 -83.3977      89 -83.0973      90 -82.8921
      91 -79.1179      92 -80.1914      93 -78.6555      94 -78.8684      95 -80.2261
      96 -80.7417      97 -80.7786      98-101.9888      99-101.9801     100-101.9362
     101-102.1386     102-101.8891     103-102.0026
```

Here p = 0.000, and C = −0.051 V with a scatter of 0.080 V, so the correction is 0.000 − 0.8559 × (0.000)² + 0.8559 × (−1.000)² − (−1.000)(−0.051) − (−1)(0.000) = +0.805 eV. Charge −1 then relaxes by (−1084.6316 + (0.805)) − (−1085.7467 + (0.141)) = 1.78 eV.

The level is the difference of the two formation energies, 0.92 − (−0.60) = 1.51 eV above the valence band. A carrier spread out at the other charge's atoms, so the marked energies may be only bounds, with no band shape.

| The carrier comes from or goes to the | Zero-phonon line (eV) | Absorption (eV) | Emission (eV) | Width at 300 K (eV) |
|---|---|---|---|---|
| conduction band | 6.06 − 1.51 = 4.54 | 4.54 + 0.76 = 5.31 ± 0.21 or more | 4.54 − 1.78 = 2.77 ± 0.09 |  |
| valence band | 1.51 | 1.51 + 1.78 = 3.29 ± 0.09 | 1.51 − 0.76 = 0.75 ± 0.21 or less |  |

## The Pb-on-Ag antisite (+1/0)

Among the native defects, the two relaxed states gave these values.

| State | E_defect − E_perfect (eV) | Far atoms' constant (V) | E_corr (eV) | E_f against the pure elements, at E_F = 0 (eV) |
|---|---|---|---|---|
| Pb-on-Ag antisite at +1 | −38.452 | −0.115 | 0.376 | −4.59 |
| Pb-on-Ag antisite at 0 | −35.279 | 0.000 | 0.000 | −0.41 |

At charge +1, with the atoms of charge 0, VASP ended with these iterations and levels, in eV.

```
       N       E                     dE             d eps       ncg     rms          rms(c)
...
DAV:   3    -0.111893124651E+04    0.29971E-01   -0.41528E-01   792   0.151E+00    0.861E-01
DAV:   4    -0.111893676267E+04   -0.55162E-02   -0.39861E-02   920   0.633E-01    0.518E-01
DAV:   5    -0.111893531025E+04    0.14524E-02   -0.86895E-03   800   0.260E-01    0.198E-01
DAV:   6    -0.111893374397E+04    0.15663E-02   -0.23689E-03   792   0.236E-01    0.607E-02
DAV:   7    -0.111893347201E+04    0.27196E-03   -0.19181E-03   752   0.149E-01    0.454E-02
DAV:   8    -0.111893331745E+04    0.15455E-03   -0.35844E-04   424   0.103E-01
   1 F= -.11189333E+04 E0= -.11189333E+04  d E =-.327230E-22

  free  energy   TOTEN  =     -1118.93331745 eV
  energy  without entropy=    -1118.93331745  energy(sigma->0) =    -1118.93331745

 k-point     1 :       0.2300    0.2700   -0.2500
  band No.  band energies     occupation
    350       0.0626      2.00000
    351       0.0967      2.00000
    352       0.1184      2.00000
    353       0.2379      2.00000
    354       0.3932      2.00000
    355       0.4743      2.00000
    356       0.9075      0.00000
    357       3.6558      0.00000
    358       3.9972      0.00000
    359       4.3461      0.00000
    360       4.8404      0.00000
    361       5.3836      0.00000
```

This single point took 2 min of wall time on 16 CPU cores. Its potentials at the atoms were these, and are compared with those of the old charge's relaxed cell. Its atoms are B 1 to 18, F 19 to 90, Ag 91 to 95 and Pb 96 to 102.

```
       1 -33.9108       2 -34.2220       3 -34.5920       4 -34.4835       5 -33.9519
       6 -34.1602       7 -34.2830       8 -34.4640       9 -34.0117      10 -34.2271
      11 -34.4934      12 -33.9562      13 -34.5421      14 -33.9681      15 -34.2135
      16 -34.0259      17 -34.2738      18 -34.6964      19 -82.7668      20 -83.2158
      21 -83.9284      22 -82.7871      23 -82.9055      24 -82.8753      25 -83.2489
      26 -83.2056      27 -82.7090      28 -83.9220      29 -82.8758      30 -82.6566
      31 -82.7108      32 -83.1176      33 -82.6403      34 -82.8676      35 -82.8469
      36 -82.4844      37 -82.5943      38 -82.6297      39 -83.0444      40 -82.7945
      41 -82.5533      42 -82.9642      43 -83.9603      44 -82.7959      45 -83.2374
      46 -83.0152      47 -82.7539      48 -82.8193      49 -83.9194      50 -82.6662
      51 -83.2858      52 -82.7205      53 -82.7405      54 -82.8844      55 -83.0114
      56 -82.6911      57 -82.6773      58 -82.9871      59 -82.9329      60 -83.0624
      61 -83.0560      62 -82.7660      63 -82.7837      64 -82.4041      65 -83.0345
      66 -82.8199      67 -83.3643      68 -84.1026      69 -82.7795      70 -82.7839
      71 -82.8750      72 -82.8068      73 -82.8943      74 -82.8383      75 -84.0105
      76 -83.3116      77 -82.8880      78 -82.9421      79 -82.7124      80 -82.6516
      81 -83.0182      82 -82.7869      83 -82.4391      84 -83.1172      85 -82.6685
      86 -83.1650      87 -82.7673      88 -83.4654      89 -82.9748      90 -82.5903
      91 -82.4669      92 -79.9430      93 -79.6758      94 -79.9369      95 -82.5482
      96-101.4319      97-101.5290      98-101.6107      99-101.5637     100-103.7794
     101-101.6249     102-101.5243
```

Here p = 0.000, and C = 0.054 V with a scatter of 0.026 V, so the correction is 0.000 − 0.8559 × (0.000)² + 0.8559 × (1.000)² − (1.000)(0.054) − (+1)(0.000) = +0.802 eV. Charge +1 then relaxes by (−1118.9333 + (0.802)) − (−1120.7369 + (0.376)) = 2.23 eV.

At charge 0, with the atoms of charge +1, VASP ended with these iterations and levels, in eV.

```
       N       E                     dE             d eps       ncg     rms          rms(c)
DAV:   1    -0.111640712758E+04   -0.11164E+04   -0.14891E-03   832   0.590E-02    0.290E-02
DAV:   2    -0.111640712558E+04    0.20023E-05   -0.10228E-04   832   0.340E-02    0.286E-02
DAV:   3    -0.111640712246E+04    0.31195E-05   -0.27937E-05   832   0.163E-02
   1 F= -.11164071E+04 E0= -.11164071E+04  d E =-.181512E-11  mag=     1.0000

  free  energy   TOTEN  =     -1116.40712246 eV
  energy  without entropy=    -1116.40712246  energy(sigma->0) =    -1116.40712246

 spin component 1
 k-point     1 :       0.2300    0.2700   -0.2500
  band No.  band energies     occupation
    351       0.3144      1.00000
    352       0.3256      1.00000
    353       0.3279      1.00000
    354       0.3885      1.00000
    355       0.4336      1.00000
    356       4.4149      1.00000
    357       4.6348      0.00000
    358       5.0132      0.00000
    359       5.1557      0.00000
    360       5.3538      0.00000
    361       5.6921      0.00000
    362       5.7884      0.00000
 spin component 2
 k-point     1 :       0.2300    0.2700   -0.2500
  band No.  band energies     occupation
    350       0.3171      1.00000
    351       0.3467      1.00000
    352       0.3596      1.00000
    353       0.3610      1.00000
    354       0.4196      1.00000
    355       0.4671      1.00000
    356       4.5777      0.00000
    357       4.7959      0.00000
    358       5.1120      0.00000
    359       5.2256      0.00000
    360       5.4019      0.00000
    361       5.7468      0.00000
```

This single point took 7 min of wall time on 16 CPU cores. Its potentials at the atoms were these, and are compared with those of the old charge's relaxed cell. Its atoms are B 1 to 18, F 19 to 90, Ag 91 to 95 and Pb 96 to 102.

```
       1 -34.2543       2 -34.2305       3 -34.7202       4 -34.7058       5 -34.2089
       6 -34.2490       7 -34.3424       8 -34.5636       9 -34.2318      10 -34.2442
      11 -34.6037      12 -34.2628      13 -34.6321      14 -34.3006      15 -34.2451
      16 -34.2809      17 -34.2848      18 -34.6287      19 -82.8287      20 -82.8024
      21 -83.4462      22 -82.9686      23 -83.0513      24 -83.3570      25 -82.8872
      26 -83.3961      27 -82.8244      28 -83.4283      29 -83.2115      30 -83.0099
      31 -83.0061      32 -83.5008      33 -82.8817      34 -82.9493      35 -82.8043
      36 -83.0116      37 -82.7750      38 -83.1017      39 -83.5119      40 -82.8687
      41 -82.9697      42 -83.2533      43 -83.4972      44 -82.8398      45 -82.8262
      46 -83.2487      47 -82.9838      48 -82.9972      49 -83.4824      50 -83.0156
      51 -82.9275      52 -82.8157      53 -83.0957      54 -83.1152      55 -83.2646
      56 -82.8492      57 -83.0763      58 -83.3345      59 -83.0374      60 -83.0363
      61 -83.1210      62 -83.0201      63 -82.9779      64 -82.9530      65 -83.3074
      66 -82.9093      67 -82.9054      68 -83.5689      69 -82.8282      70 -82.9907
      71 -83.2931      72 -83.0481      73 -82.8897      74 -83.0004      75 -83.5456
      76 -82.8429      77 -82.9971      78 -83.2594      79 -82.9896      80 -82.9191
      81 -83.1844      82 -82.9945      83 -82.9693      84 -83.2898      85 -82.9324
      86 -83.2962      87 -82.9757      88 -83.1893      89 -83.0170      90 -83.0119
      91 -79.8858      92 -79.6821      93 -79.6845      94 -79.7164      95 -79.9399
      96-101.7689      97-101.8448      98-101.8711      99-101.7703     100-102.1809
     101-101.8340     102-101.7624
```

Here p = −0.695, and C = −0.328 V with a scatter of 0.213 V, so the correction is 0.376 − 0.8559 × (0.305)² + 0.8559 × (−0.695)² − (−0.695)(−0.328) − (−1)(−0.115) = +0.367 eV. Charge 0 then relaxes by (−1116.4071 + (0.367)) − (−1117.5639 + (0.000)) = 1.52 eV. At these atoms the electron is spread widely enough to count as a band's, so the defect's own relaxation energy may be larger than this.

The level is the difference of the two formation energies, −0.41 − (−4.59) = 4.18 eV above the valence band. Charge 0 is never the lowest, so it is metastable. No band shape: the two structures differ by up to 1.0 Å, by a rebuilding or a change of site, so absorption and emission needn't belong to one cycle. A carrier spread out at the other charge's atoms, so the marked energies may be only bounds, with no band shape.

| The carrier comes from or goes to the | Zero-phonon line (eV) | Absorption (eV) | Emission (eV) | Width at 300 K (eV) |
|---|---|---|---|---|
| conduction band | 6.06 − 4.18 = 1.88 | 1.88 + 2.23 = 4.11 ± 0.03 | 1.88 − 1.52 = 0.36 ± 0.16 or less |  |
| valence band | 4.18 | 4.18 + 1.52 = 5.70 ± 0.16 or more | 4.18 − 2.23 = 1.95 ± 0.03 |  |

## Limits

Only two points fix each parabola, so a large change of structure is described roughly. No transition's strength was calculated, nor the rate at which it would pass without light, so these are where bands would lie and not how bright they would be. An absorption above the gap would be hidden by the crystal's own. The error bars leave out the cell's size and the functional. The Ag vacancy (0/−1), Ag vacancy (+1/0) and F interstitial (+1/0) are left out, as one of the two states has partly filled orbitals.
